# Phonons of S58 in DFT: Si3SnHgSe9

Calculated with VASP (r²SCAN+rVV10) and phonopy.

## The displacements

| Run | Atom | Displacement (Å) | Energy above the undisplaced cell (meV) | Restoring force over displacement (eV/Å²) | Electronic steps |
| --- | --- | --- | --- | --- | --- |
| 1 | Si 1 | 0.0173 −0.0101 −0.0000 | 3.04 | 15.524 | 15 |
| 2 | Si 1 | 0.0173 0.0100 −0.0001 | 3.22 | 16.042 | 13 |
| 3 | Si 1 | −0.0020 −0.0019 0.0198 | 2.86 | 14.855 | 15 |
| 4 | Si 4 | 0.0173 −0.0101 −0.0000 | 3.36 | 17.260 | 11 |
| 5 | Si 4 | 0.0173 0.0100 −0.0001 | 2.82 | 13.700 | 12 |
| 6 | Si 4 | −0.0020 −0.0019 0.0198 | 3.09 | 15.598 | 12 |
| 7 | Si 7 | 0.0173 −0.0101 −0.0000 | 3.14 | 16.464 | 12 |
| 8 | Si 7 | 0.0173 0.0100 −0.0001 | 2.91 | 14.908 | 10 |
| 9 | Si 7 | −0.0020 −0.0019 0.0198 | 2.68 | 14.626 | 14 |
| 10 | Si 10 | 0.0173 −0.0101 −0.0000 | 3.14 | 15.970 | 12 |
| 11 | Si 10 | 0.0173 0.0100 −0.0001 | 3.27 | 16.829 | 14 |
| 12 | Si 10 | −0.0020 −0.0019 0.0198 | 2.96 | 13.965 | 25 |
| 13 | Si 13 | 0.0173 −0.0101 −0.0000 | 2.95 | 14.957 | 13 |
| 14 | Si 13 | 0.0173 0.0100 −0.0001 | 2.97 | 14.896 | 14 |
| 15 | Si 13 | −0.0020 −0.0019 0.0198 | 3.40 | 16.964 | 17 |
| 16 | Si 16 | 0.0173 −0.0101 −0.0000 | 2.91 | 14.943 | 12 |
| 17 | Si 16 | 0.0173 0.0100 −0.0001 | 2.73 | 14.023 | 32 |
| 18 | Si 16 | −0.0020 −0.0019 0.0198 | 3.15 | 15.806 | 14 |
| 19 | Se 19 | 0.0173 −0.0101 −0.0000 | 2.50 | 10.966 | 11 |
| 20 | Se 19 | 0.0173 0.0100 −0.0001 | 1.76 | 8.303 | 14 |
| 21 | Se 19 | −0.0020 −0.0019 0.0198 | 0.83 | 4.272 | 32 |
| 22 | Se 22 | 0.0173 −0.0101 −0.0000 | 1.34 | 7.782 | 12 |
| 23 | Se 22 | 0.0173 0.0100 −0.0001 | 2.36 | 11.434 | 40 |
| 24 | Se 22 | −0.0020 −0.0019 0.0198 | 0.84 | 5.732 | 12 |
| 25 | Se 25 | 0.0173 −0.0101 −0.0000 | 1.48 | 8.706 | 16 |
| 26 | Se 25 | 0.0173 0.0100 −0.0001 | 1.68 | 9.706 | 14 |
| 27 | Se 25 | −0.0020 −0.0019 0.0198 | 2.39 | 12.855 | 22 |
| 28 | Se 28 | 0.0173 −0.0101 −0.0000 | 1.91 | 9.793 | 13 |
| 29 | Se 28 | 0.0173 0.0100 −0.0001 | 0.31 | 1.629 | 13 |
| 30 | Se 28 | −0.0020 −0.0019 0.0198 | 1.86 | 9.852 | 13 |
| 31 | Se 31 | 0.0173 −0.0101 −0.0000 | 0.17 | 2.146 | 11 |
| 32 | Se 31 | 0.0173 0.0100 −0.0001 | 1.82 | 10.333 | 14 |
| 33 | Se 31 | −0.0020 −0.0019 0.0198 | 2.47 | 11.926 | 16 |
| 34 | Se 34 | 0.0173 −0.0101 −0.0000 | 2.21 | 9.401 | 9 |
| 35 | Se 34 | 0.0173 0.0100 −0.0001 | 1.81 | 9.627 | 14 |
| 36 | Se 34 | −0.0020 −0.0019 0.0198 | 2.67 | 12.296 | 13 |
| 37 | Se 37 | 0.0173 −0.0101 −0.0000 | 2.01 | 9.899 | 13 |
| 38 | Se 37 | 0.0173 0.0100 −0.0001 | 1.19 | 7.743 | 14 |
| 39 | Se 37 | −0.0020 −0.0019 0.0198 | 1.29 | 5.319 | 14 |
| 40 | Se 40 | 0.0173 −0.0101 −0.0000 | 1.43 | 4.513 | 13 |
| 41 | Se 40 | 0.0173 0.0100 −0.0001 | 2.49 | 9.553 | 11 |
| 42 | Se 40 | −0.0020 −0.0019 0.0198 | 2.41 | 11.359 | 15 |
| 43 | Se 43 | 0.0173 −0.0101 −0.0000 | 2.18 | 12.603 | 15 |
| 44 | Se 43 | 0.0173 0.0100 −0.0001 | 2.28 | 10.998 | 14 |
| 45 | Se 43 | −0.0020 −0.0019 0.0198 | 1.16 | 4.217 | 15 |
| 46 | Se 46 | 0.0173 −0.0101 −0.0000 | 1.29 | 7.357 | 16 |
| 47 | Se 46 | 0.0173 0.0100 −0.0001 | 1.66 | 9.016 | 13 |
| 48 | Se 46 | −0.0020 −0.0019 0.0198 | 0.60 | 4.020 | 11 |
| 49 | Se 49 | 0.0173 −0.0101 −0.0000 | 1.85 | 8.719 | 12 |
| 50 | Se 49 | 0.0173 0.0100 −0.0001 | 2.09 | 11.116 | 12 |
| 51 | Se 49 | −0.0020 −0.0019 0.0198 | 0.95 | 4.843 | 24 |
| 52 | Se 52 | 0.0173 −0.0101 −0.0000 | 2.28 | 11.067 | 15 |
| 53 | Se 52 | 0.0173 0.0100 −0.0001 | 1.67 | 6.495 | 16 |
| 54 | Se 52 | −0.0020 −0.0019 0.0198 | 1.33 | 6.826 | 27 |
| 55 | Se 55 | 0.0173 −0.0101 −0.0000 | 2.03 | 9.856 | 17 |
| 56 | Se 55 | 0.0173 0.0100 −0.0001 | 0.51 | 2.227 | 17 |
| 57 | Se 55 | −0.0020 −0.0019 0.0198 | 2.45 | 11.987 | 13 |
| 58 | Se 58 | 0.0173 −0.0101 −0.0000 | 0.42 | 1.686 | 16 |
| 59 | Se 58 | 0.0173 0.0100 −0.0001 | 2.00 | 9.952 | 13 |
| 60 | Se 58 | −0.0020 −0.0019 0.0198 | 2.21 | 11.642 | 13 |
| 61 | Se 61 | 0.0173 −0.0101 −0.0000 | 2.00 | 10.093 | 12 |
| 62 | Se 61 | 0.0173 0.0100 −0.0001 | 2.04 | 9.855 | 13 |
| 63 | Se 61 | −0.0020 −0.0019 0.0198 | 2.31 | 11.236 | 13 |
| 64 | Se 64 | 0.0173 −0.0101 −0.0000 | 2.26 | 11.553 | 15 |
| 65 | Se 64 | 0.0173 0.0100 −0.0001 | 1.61 | 6.929 | 16 |
| 66 | Se 64 | −0.0020 −0.0019 0.0198 | 0.62 | 3.735 | 16 |
| 67 | Se 67 | 0.0173 −0.0101 −0.0000 | 1.19 | 6.279 | 14 |
| 68 | Se 67 | 0.0173 0.0100 −0.0001 | 1.55 | 8.201 | 12 |
| 69 | Se 67 | −0.0020 −0.0019 0.0198 | 1.79 | 7.263 | 17 |
| 70 | Se 70 | 0.0173 −0.0101 −0.0000 | 1.71 | 8.471 | 14 |
| 71 | Se 70 | 0.0173 0.0100 −0.0001 | 2.08 | 11.408 | 15 |
| 72 | Se 70 | −0.0020 −0.0019 0.0198 | 1.22 | 5.100 | 16 |
| 73 | Sn 73 | 0.0173 −0.0101 −0.0000 | 2.06 | 10.633 | 12 |
| 74 | Sn 73 | 0.0173 0.0100 −0.0001 | 2.34 | 11.471 | 14 |
| 75 | Sn 73 | −0.0020 −0.0019 0.0198 | 2.60 | 12.779 | 40 |
| 76 | Sn 76 | 0.0173 −0.0101 −0.0000 | 2.18 | 11.722 | 14 |
| 77 | Sn 76 | 0.0173 0.0100 −0.0001 | 2.09 | 10.499 | 14 |
| 78 | Sn 76 | −0.0020 −0.0019 0.0198 | 2.32 | 12.840 | 10 |
| 79 | Hg 79 | 0.0173 −0.0101 −0.0000 | 0.80 | 3.295 | 13 |
| 80 | Hg 79 | 0.0173 0.0100 −0.0001 | 1.63 | 8.543 | 12 |
| 81 | Hg 79 | −0.0020 −0.0019 0.0198 | 0.23 | 1.763 | 40 |
| 82 | Hg 82 | 0.0173 −0.0101 −0.0000 | 1.24 | 4.209 | 14 |
| 83 | Hg 82 | 0.0173 0.0100 −0.0001 | 2.17 | 10.239 | 11 |
| 84 | Hg 82 | −0.0020 −0.0019 0.0198 | 0.34 | 1.851 | 14 |
| 85 | Si 1 | −0.0173 0.0101 0.0000 | 3.20 | 15.632 | 13 |
| 86 | Si 1 | −0.0173 −0.0100 0.0001 | 3.22 | 16.130 | 14 |
| 87 | Si 1 | 0.0020 0.0019 −0.0198 | 2.90 | 13.960 | 14 |
| 88 | Si 4 | −0.0173 0.0101 0.0000 | 3.49 | 17.011 | 16 |
| 89 | Si 4 | −0.0173 −0.0100 0.0001 | 2.74 | 14.046 | 13 |
| 90 | Si 4 | 0.0020 0.0019 −0.0198 | 2.99 | 14.781 | 16 |
| 91 | Si 7 | −0.0173 0.0101 0.0000 | 3.55 | 16.969 | 15 |
| 92 | Si 7 | −0.0173 −0.0100 0.0001 | 2.98 | 14.578 | 13 |
| 93 | Si 7 | 0.0020 0.0019 −0.0198 | 3.35 | 15.353 | 22 |
| 94 | Si 10 | −0.0173 0.0101 0.0000 | 3.22 | 15.918 | 14 |
| 95 | Si 10 | −0.0173 −0.0100 0.0001 | 3.46 | 16.847 | 13 |
| 96 | Si 10 | 0.0020 0.0019 −0.0198 | 2.81 | 14.880 | 14 |
| 97 | Si 13 | −0.0173 0.0101 0.0000 | 3.01 | 14.880 | 15 |
| 98 | Si 13 | −0.0173 −0.0100 0.0001 | 3.01 | 14.987 | 15 |
| 99 | Si 13 | 0.0020 0.0019 −0.0198 | 3.20 | 16.099 | 17 |
| 100 | Si 16 | −0.0173 0.0101 0.0000 | 3.04 | 14.884 | 13 |
| 101 | Si 16 | −0.0173 −0.0100 0.0001 | 2.85 | 13.975 | 16 |
| 102 | Si 16 | 0.0020 0.0019 −0.0198 | 3.33 | 16.634 | 14 |
| 103 | Se 19 | −0.0173 0.0101 0.0000 | 1.99 | 11.568 | 14 |
| 104 | Se 19 | −0.0173 −0.0100 0.0001 | 1.65 | 8.691 | 13 |
| 105 | Se 19 | 0.0020 0.0019 −0.0198 | 0.89 | 4.292 | 14 |
| 106 | Se 22 | −0.0173 0.0101 0.0000 | 1.72 | 7.606 | 11 |
| 107 | Se 22 | −0.0173 −0.0100 0.0001 | 2.18 | 11.249 | 40 |
| 108 | Se 22 | 0.0020 0.0019 −0.0198 | 1.40 | 5.765 | 13 |
| 109 | Se 25 | −0.0173 0.0101 0.0000 | 1.94 | 8.394 | 15 |
| 110 | Se 25 | −0.0173 −0.0100 0.0001 | 2.09 | 9.210 | 11 |
| 111 | Se 25 | 0.0020 0.0019 −0.0198 | 2.62 | 12.005 | 16 |
| 112 | Se 28 | −0.0173 0.0101 0.0000 | 1.89 | 9.269 | 12 |
| 113 | Se 28 | −0.0173 −0.0100 0.0001 | 0.33 | 1.618 | 15 |
| 114 | Se 28 | 0.0020 0.0019 −0.0198 | 2.19 | 10.481 | 13 |
| 115 | Se 31 | −0.0173 0.0101 0.0000 | 0.67 | 2.098 | 13 |
| 116 | Se 31 | −0.0173 −0.0100 0.0001 | 2.21 | 9.788 | 12 |
| 117 | Se 31 | 0.0020 0.0019 −0.0198 | 2.12 | 11.061 | 15 |
| 118 | Se 34 | −0.0173 0.0101 0.0000 | 1.60 | 9.739 | 12 |
| 119 | Se 34 | −0.0173 −0.0100 0.0001 | 2.13 | 10.036 | 14 |
| 120 | Se 34 | 0.0020 0.0019 −0.0198 | 2.42 | 13.156 | 15 |
| 121 | Se 37 | −0.0173 0.0101 0.0000 | 1.94 | 9.982 | 15 |
| 122 | Se 37 | −0.0173 −0.0100 0.0001 | 1.77 | 7.490 | 13 |
| 123 | Se 37 | 0.0020 0.0019 −0.0198 | 0.81 | 5.175 | 13 |
| 124 | Se 40 | −0.0173 0.0101 0.0000 | 0.39 | 4.541 | 15 |
| 125 | Se 40 | −0.0173 −0.0100 0.0001 | 1.42 | 10.093 | 12 |
| 126 | Se 40 | 0.0020 0.0019 −0.0198 | 2.28 | 12.177 | 12 |
| 127 | Se 43 | −0.0173 0.0101 0.0000 | 2.71 | 11.800 | 13 |
| 128 | Se 43 | −0.0173 −0.0100 0.0001 | 2.15 | 11.158 | 14 |
| 129 | Se 43 | 0.0020 0.0019 −0.0198 | 0.51 | 4.253 | 14 |
| 130 | Se 46 | −0.0173 0.0101 0.0000 | 1.62 | 7.104 | 14 |
| 131 | Se 46 | −0.0173 −0.0100 0.0001 | 1.84 | 8.544 | 13 |
| 132 | Se 46 | 0.0020 0.0019 −0.0198 | 1.01 | 4.121 | 15 |
| 133 | Se 49 | −0.0173 0.0101 0.0000 | 1.70 | 9.175 | 11 |
| 134 | Se 49 | −0.0173 −0.0100 0.0001 | 2.36 | 11.179 | 13 |
| 135 | Se 49 | 0.0020 0.0019 −0.0198 | 1.01 | 4.898 | 14 |
| 136 | Se 52 | −0.0173 0.0101 0.0000 | 2.14 | 11.026 | 14 |
| 137 | Se 52 | −0.0173 −0.0100 0.0001 | 1.00 | 6.668 | 17 |
| 138 | Se 52 | 0.0020 0.0019 −0.0198 | 1.35 | 6.928 | 16 |
| 139 | Se 55 | −0.0173 0.0101 0.0000 | 1.83 | 9.442 | 15 |
| 140 | Se 55 | −0.0173 −0.0100 0.0001 | 0.39 | 2.247 | 16 |
| 141 | Se 55 | 0.0020 0.0019 −0.0198 | 2.16 | 11.177 | 11 |
| 142 | Se 58 | −0.0173 0.0101 0.0000 | 0.24 | 1.691 | 14 |
| 143 | Se 58 | −0.0173 −0.0100 0.0001 | 1.86 | 9.424 | 13 |
| 144 | Se 58 | 0.0020 0.0019 −0.0198 | 2.31 | 11.010 | 15 |
| 145 | Se 61 | −0.0173 0.0101 0.0000 | 2.12 | 10.537 | 14 |
| 146 | Se 61 | −0.0173 −0.0100 0.0001 | 2.02 | 10.413 | 19 |
| 147 | Se 61 | 0.0020 0.0019 −0.0198 | 2.35 | 12.095 | 14 |
| 148 | Se 64 | −0.0173 0.0101 0.0000 | 2.30 | 11.483 | 14 |
| 149 | Se 64 | −0.0173 −0.0100 0.0001 | 1.19 | 7.105 | 14 |
| 150 | Se 64 | 0.0020 0.0019 −0.0198 | 0.83 | 3.634 | 17 |
| 151 | Se 67 | −0.0173 0.0101 0.0000 | 1.29 | 6.077 | 20 |
| 152 | Se 67 | −0.0173 −0.0100 0.0001 | 1.60 | 7.850 | 14 |
| 153 | Se 67 | 0.0020 0.0019 −0.0198 | 1.13 | 7.299 | 14 |
| 154 | Se 70 | −0.0173 0.0101 0.0000 | 1.76 | 8.919 | 12 |
| 155 | Se 70 | −0.0173 −0.0100 0.0001 | 2.50 | 11.472 | 16 |
| 156 | Se 70 | 0.0020 0.0019 −0.0198 | 0.79 | 5.040 | 14 |
| 157 | Sn 73 | −0.0173 0.0101 0.0000 | 2.18 | 10.560 | 14 |
| 158 | Sn 73 | −0.0173 −0.0100 0.0001 | 2.29 | 11.614 | 14 |
| 159 | Sn 73 | 0.0020 0.0019 −0.0198 | 2.71 | 13.805 | 40 |
| 160 | Sn 76 | −0.0173 0.0101 0.0000 | 2.51 | 11.732 | 14 |
| 161 | Sn 76 | −0.0173 −0.0100 0.0001 | 2.14 | 10.599 | 14 |
| 162 | Sn 76 | 0.0020 0.0019 −0.0198 | 2.72 | 12.446 | 15 |
| 163 | Hg 79 | −0.0173 0.0101 0.0000 | 0.54 | 3.510 | 15 |
| 164 | Hg 79 | −0.0173 −0.0100 0.0001 | 1.77 | 8.489 | 14 |
| 165 | Hg 79 | 0.0020 0.0019 −0.0198 | 0.46 | 1.635 | 40 |
| 166 | Hg 82 | −0.0173 0.0101 0.0000 | 0.57 | 4.590 | 16 |
| 167 | Hg 82 | −0.0173 −0.0100 0.0001 | 1.90 | 10.096 | 12 |
| 168 | Hg 82 | 0.0020 0.0019 −0.0198 | 0.45 | 1.928 | 15 |

## The run that the report quotes

```
DAV:  11    -0.139479417967E+04    0.53103E-04   -0.26484E-05  4088   0.179E-02    0.111E-01
DAV:  12    -0.139479411887E+04    0.60801E-04   -0.50467E-05  4856   0.221E-02    0.649E-02
DAV:  13    -0.139479411129E+04    0.75783E-05   -0.38466E-06  2552   0.168E-02    0.520E-02
DAV:  14    -0.139479410039E+04    0.10894E-04   -0.27491E-06  2272   0.169E-02    0.312E-02
DAV:  15    -0.139479408629E+04    0.14104E-04   -0.41305E-06  2344   0.195E-02    0.139E-02
DAV:  16    -0.139479408369E+04    0.26047E-05   -0.29324E-06  2176   0.185E-02    0.117E-02
DAV:  17    -0.139479408337E+04    0.31933E-06   -0.25957E-06  2128   0.160E-02
   1 F= -.13947941E+04 E0= -.13947941E+04  d E =-.597007E-32
```

```
  FREE ENERGIE OF THE ION-ELECTRON SYSTEM (eV)
  ---------------------------------------------------
  free  energy   TOTEN  =     -1394.79408337 eV

  energy  without entropy=    -1394.79408337  energy(sigma->0) =    -1394.79408337
 POSITION                                       TOTAL-FORCE (eV/Angst)
 -----------------------------------------------------------------------------------
     13.45923     -3.47073      1.86176        -0.047533     -0.001276      0.024163
     10.14645      2.37986      1.86240         0.003676     -0.001258      0.002880
      6.76823     -3.46596      1.88377         0.005526     -0.002174      0.004748
     12.32028     -3.22422      8.46329        -0.000697     -0.006383      0.000891
      9.00750      2.62637      8.46392         0.000052     -0.006884      0.000461
      5.62929     -3.21944      8.48530        -0.000467     -0.006705      0.000517
      2.13737      0.45759      3.75931         0.004700     -0.008350      0.019090
      8.82836      0.45281      3.73730         0.008956     -0.006053      0.013244
     15.51936      0.44804      3.71528         0.006323     -0.004284      0.014435
     10.00022     -3.37465     10.34595         0.002960      0.002733     -0.004940
      6.68744      2.47594     10.34659         0.002939      0.003040     -0.004744
      3.30923     -3.36987     10.36796         0.003103      0.003352     -0.004985
      3.46555      0.46990     18.46179         0.014958      0.025876     -0.340723
     10.15852      0.46702     18.41997        -0.000497     -0.001326     -0.008589
      6.78031     -5.37879     18.44135         0.000316     -0.002579     -0.008614
      9.08299     -1.54154     13.28771         0.003397     -0.000677      0.003367
     15.77398     -1.54631     13.26570         0.003208     -0.001238      0.003289
      2.39199     -1.53677     13.30972         0.004120      0.000433      0.002990
      3.60528      1.09903      7.52264        -0.010170      0.011889      0.000555
     10.29628      1.09426      7.50063        -0.010450      0.011881      0.001589
      6.91807     -4.75156      7.52200        -0.010285      0.011355      0.001170
      6.18215     -1.16909      7.67623         0.003283     -0.013469      0.013563
     12.87314     -1.17386      7.65422         0.003368     -0.013722      0.013260
      9.56036      4.67672      7.65485         0.003436     -0.013303      0.013501
     10.03500     -3.36524      8.04289         0.014722     -0.000584      0.008746
      6.72222      2.48535      8.04353         0.014635     -0.000500      0.008629
     13.41321      2.48058      8.02152         0.014591     -0.000565      0.008667
     12.32638     -1.52806      1.50288         0.009974     -0.007346      0.013103
      9.01360      4.32253      1.50351         0.002048     -0.000000      0.011395
      5.63539     -1.52329      1.52489         0.001247     -0.003742      0.008932
      2.34543      0.44462      1.45636         0.021158      0.001670     -0.009907
      9.03643      0.43985      1.43435         0.012473     -0.003181     -0.004914
     15.72742      0.43508      1.41234         0.012043     -0.000600     -0.004930
      8.95089     -3.47521      1.19223        -0.006513      0.023361     -0.004999
      5.63811      2.37538      1.19287         0.039060      0.024453      0.178646
     12.32911      2.37060      1.17086        -0.006246      0.023110     -0.004279
      9.57842     -1.51500      4.61169         0.008878      0.018516     -0.009264
     16.26941     -1.51977      4.58968         0.008797      0.018702     -0.010890
      2.88743     -1.51023      4.63370         0.008870      0.019671     -0.010541
     13.53978     -3.57474      4.17011        -0.026153     -0.003373     -0.011385
     10.22700      2.27585      4.17074        -0.031613     -0.003343     -0.008108
      6.84879     -3.56996      4.19212        -0.031429     -0.003454     -0.008544
     10.14197     -4.85816      4.54731         0.009588     -0.017776     -0.019505
      6.82919      0.99243      4.54795         0.006872     -0.018092     -0.019009
     13.52018      0.98766      4.52593         0.008130     -0.019114     -0.018493
      2.32509     -1.32312     17.60003         0.036616      0.028515      0.047078
      9.01608     -1.32789     17.57802         0.004883     -0.000323      0.012988
     15.70708     -1.33267     17.55601         0.008528     -0.000358      0.012511
      8.89050     -5.48382     17.57527        -0.001544      0.011270      0.005788
      5.57771      0.36677     17.57591        -0.073973      0.027581      0.058441
     12.26871      0.36200     17.55390         0.001398      0.008644      0.004407
     12.49057     -3.58310     17.41006         0.006350     -0.084918      0.058701
      9.17779      2.26749     17.41069        -0.008194     -0.012366     -0.002821
      5.79958     -3.57832     17.43207        -0.010503     -0.013841     -0.002330
      8.91602     -1.46445     11.00848        -0.003829      0.000655     -0.005354
     15.60701     -1.46922     10.98647        -0.003750      0.000714     -0.005757
      2.22503     -1.45968     11.03049        -0.003920      0.000327     -0.005552
      8.87557     -5.30720     10.74729        -0.003852      0.002775      0.002916
      5.56279      0.54339     10.74793        -0.003682      0.002611      0.002934
     12.25378      0.53862     10.72592        -0.003944      0.002609      0.003204
     12.23522     -3.36421     10.76784        -0.000005     -0.003250     -0.002291
      8.92244      2.48638     10.76847        -0.000177     -0.003277     -0.002182
      5.54423     -3.35944     10.78985        -0.000094     -0.003249     -0.002307
     11.46182     -5.49779     14.13935        -0.004946     -0.011590      0.004696
      8.14904      0.35280     14.13999        -0.005067     -0.011169      0.004267
     14.84003      0.34803     14.11798        -0.005029     -0.011076      0.003998
      8.06460     -3.27624     14.36195         0.002112     -0.001680     -0.016015
     14.75559     -3.28101     14.33994         0.002403     -0.001592     -0.015624
     11.44281      2.56958     14.34057         0.001893     -0.001168     -0.015181
     11.20766     -1.60434     14.13250         0.005853      0.008772     -0.009304
     17.89866     -1.60911     14.11049         0.005651      0.009064     -0.009461
      4.51667     -1.59956     14.15451         0.005460      0.008725     -0.009800
      9.04596     -5.38112     13.26641         0.001134     -0.004892     -0.000000
      5.73318      0.46947     13.26705        -0.000218     -0.004963      0.001331
     12.42417      0.46470     13.24504         0.001205     -0.005376     -0.000100
     10.16431     -3.43217     18.47955         0.017883     -0.000293     -0.010204
      6.85153      2.41842     18.48019         0.001903     -0.022112      0.000387
      3.47331     -3.42739     18.50156        -0.003493     -0.005934      0.002422
     12.13871     -1.15858      4.90464        -0.003943      0.012485      0.007214
      8.82593      4.69201      4.90528        -0.001604      0.009131      0.006821
      5.44772     -1.15380      4.92665        -0.002448      0.009036      0.006847
      8.69063     -0.87992      7.25053        -0.014500      0.010584      0.003997
     15.38162     -0.88469      7.22852        -0.014921      0.010626      0.004591
      1.99964     -0.87515      7.27255        -0.014992      0.010615      0.004278
 -----------------------------------------------------------------------------------
    total drift:                               -0.003259      0.003365     -0.023770
```

## Frequencies at the wave vectors that the supercell holds, in THz

(−0.333, −0.333, 0.000): 0.70 0.78 0.92 0.99 1.11 1.18 1.23 1.27 1.32 1.41 1.49 1.55 1.57 1.64 1.69 1.75 1.83 1.88 1.95 2.00 2.06 2.11 2.22 2.28 2.37 2.44 2.47 2.52 2.82 2.86 2.93 2.99 3.08 3.12 3.32 3.35 3.55 3.62 3.67 3.82 3.87 3.90 3.99 4.05 4.18 4.19 4.83 4.96 5.32 5.42 5.65 5.71 5.75 5.92 6.27 6.29 6.46 6.57 6.73 6.77 6.91 6.99 7.12 7.16 7.20 7.43 10.17 10.24 11.49 11.52 12.06 12.13 12.20 12.27 12.48 12.59 12.90 13.03 13.29 13.67 13.87 13.90 14.28 14.34

Further known sources of error: the form of the fit or interpolation.
